# A search for hops corrected by DFT for S4: KRb4Mg9Au4H27

Its self-consistent runs
| Program | Functional | Cutoff (eV) | Cell | Å³/atom | k-points | Energy (eV) | Pressure (GPa) | Largest force (eV/Å) |
| --- | --- | --- | --- | --- | --- | --- | --- | --- |
| VASP | r2scan+rvv10 (charge -1) | 600 | Rb3K1Mg9Au4H27 | 14.958 | 1 | −389.20851 | 0.722 | 0.2682 |
| VASP | r2scan+rvv10 (charge -1) | 600 | Rb3K1Mg9Au4H27 | 14.958 | 1 | −389.28625 | 0.616 | 0.0947 |
| VASP | r2scan+rvv10 (charge -1) | 600 | Rb3K1Mg9Au4H27 | 14.958 | 1 | −389.19424 | 0.980 | 0.3371 |
| VASP | r2scan+rvv10 (charge -1) | 600 | Rb3K1Mg9Au4H27 | 14.958 | 1 | −389.25443 | 0.843 | 0.0634 |
| VASP | r2scan+rvv10 (charge -1) | 600 | Rb3K1Mg9Au4H27 | 14.958 | 1 | −389.03391 | 0.889 | 0.3043 |
| VASP | r2scan+rvv10 (charge -1) | 600 | Rb3K1Mg9Au4H27 | 14.958 | 1 | −389.13114 | 0.704 | 0.1195 |
| VASP | r2scan+rvv10 (charge -1) | 600 | Rb3K1Mg9Au4H27 | 14.958 | 1 | −388.91237 | 0.954 | 0.4293 |
| VASP | r2scan+rvv10 (charge -1) | 600 | Rb3K1Mg9Au4H27 | 14.958 | 1 | −389.05183 | 0.732 | 0.1473 |
| VASP | r2scan+rvv10 (charge -1) | 600 | Rb3K1Mg9Au4H27 | 14.958 | 1 | −388.21030 | 0.973 | 1.6098 |
| VASP | r2scan+rvv10 (charge -1) | 600 | Rb3K1Mg9Au4H27 | 14.958 | 1 | −388.42773 | 0.886 | 0.8123 |
| VASP | r2scan+rvv10 (charge -1) | 600 | Rb3K1Mg9Au4H27 | 14.958 | 1 | −388.50210 | 0.511 | 0.6667 |
| VASP | r2scan+rvv10 (charge -1) | 600 | Rb3K1Mg9Au4H27 | 14.958 | 1 | −388.58544 | 0.637 | 0.1990 |
| VASP | r2scan+rvv10 (charge -1) | 600 | Rb3K1Mg9Au4H27 | 14.958 | 1 | −388.59187 | 0.743 | 0.1380 |
| VASP | r2scan+rvv10 (charge -1) | 600 | Rb3K1Mg9Au4H27 | 14.958 | 1 | −388.61056 | 0.748 | 0.1436 |
| VASP | r2scan+rvv10 (charge -1) | 600 | Rb3K1Mg9Au4H27 | 14.958 | 1 | −388.64983 | 1.287 | 1.6159 |
| VASP | r2scan+rvv10 (charge -1) | 600 | Rb3K1Mg9Au4H27 | 14.958 | 1 | −388.85299 | 0.902 | 0.2962 |
| VASP | r2scan+rvv10 (charge -1) | 600 | Rb3K1Mg9Au4H27 | 14.958 | 1 | −388.88756 | 0.863 | 0.1341 |
| VASP | r2scan+rvv10 (charge -1) | 600 | Rb3K1Mg9Au4H27 | 14.958 | 1 | −388.90311 | 0.857 | 0.1352 |
| VASP | r2scan+rvv10 (charge -1) | 600 | Rb3K1Mg9Au4H27 | 14.958 | 1 | −388.92066 | 0.866 | 0.2193 |
| VASP | r2scan+rvv10 (charge -1) | 600 | Rb3K1Mg9Au4H27 | 14.958 | 1 | −388.83619 | 1.309 | 0.4682 |
| VASP | r2scan+rvv10 (charge -1) | 600 | Rb3K1Mg9Au4H27 | 14.958 | 1 | −388.94710 | 1.164 | 0.1161 |
| VASP | r2scan+rvv10 (charge -1) | 600 | Rb3K1Mg9Au4H27 | 14.958 | 1 | −388.94379 | 1.188 | 0.1258 |
| VASP | r2scan+rvv10 (charge -1) | 600 | Rb3K1Mg9Au4H27 | 14.958 | 1 | −388.55281 | 0.862 | 0.2948 |
| VASP | r2scan+rvv10 (charge -1) | 600 | Rb3K1Mg9Au4H27 | 14.958 | 1 | −388.67158 | 0.756 | 0.1459 |
| VASP | r2scan+rvv10 (charge -1) | 600 | Rb3K1Mg9Au4H27 | 14.958 | 1 | −388.94532 | 1.046 | 1.7048 |
| VASP | r2scan+rvv10 (charge -1) | 600 | Rb3K1Mg9Au4H27 | 14.958 | 1 | −389.10221 | 0.744 | 0.1453 |
| VASP | r2scan+rvv10 (charge -1) | 600 | Rb3K1Mg9Au4H27 | 14.958 | 1 | −389.12226 | 0.622 | 0.2604 |
| VASP | r2scan+rvv10 (charge -1) | 600 | Rb3K1Mg9Au4H27 | 14.958 | 1 | −389.11776 | 0.589 | 0.2828 |
| VASP | r2scan+rvv10 (charge -1) | 600 | Rb3K1Mg9Au4H27 | 14.958 | 1 | −389.12044 | 0.717 | 0.3744 |
| VASP | r2scan+rvv10 (charge -1) | 600 | Rb3K1Mg9Au4H27 | 14.958 | 1 | −389.11529 | 0.601 | 0.1203 |
| VASP | r2scan+rvv10 (charge -1) | 600 | Rb3K1Mg9Au4H27 | 14.958 | 1 | −389.07324 | 0.682 | 0.0943 |
| VASP | r2scan+rvv10 (charge -1) | 600 | Rb3K1Mg9Au4H27 | 14.958 | 1 | −389.06354 | 0.642 | 0.2415 |
| VASP | r2scan+rvv10 (charge -1) | 600 | Rb3K1Mg9Au4H27 | 14.958 | 1 | −389.04700 | 0.627 | 0.1142 |
| VASP | r2scan+rvv10 (charge -1) | 600 | Rb3K1Mg9Au4H27 | 14.958 | 1 | −389.01734 | 0.624 | 0.1317 |
| VASP | r2scan+rvv10 (charge -1) | 600 | Rb3K1Mg9Au4H27 | 14.958 | 1 | −389.01050 | 0.654 | 0.1015 |
